# A search for the first reaction for F1-1: K6CaPbSe4O12F2

Its self-consistent runs, the preliminary ones and those for corrections included. Energies and band edges depend on the cutoff and k-points, and different programs and functionals share no zero
| Program | Functional | Cutoff (eV) | Cell | Å³/atom | k-points | Energy (eV) | Pressure (GPa) | Largest force (eV/Å) |
| --- | --- | --- | --- | --- | --- | --- | --- | --- |
| VASP | r2scan+rvv10 (spin) | 500 | Ca1F2 | 13.533 | 10 | −30.16720 |  | 0.0000 |
| VASP | r2scan+rvv10 | 600 | Ca1F2 | 13.219 | 8 | −30.17697 | 0.034 | 0.0000 |
| VASP | r2scan+rvv10 | 600 | Ca1F2 | 13.219 | 29 | −30.17707 | 0.015 | 0.0000 |
| VASP | r2scan+rvv10 (spin) | 500 | K4Se2O6 | 18.960 | 8 | −115.28566 |  | 0.1335 |
| VASP | r2scan+rvv10 | 600 | K4Se2O6 | 18.366 | 6 | −115.31293 | −0.014 | 0.0035 |
| VASP | r2scan+rvv10 | 600 | K4Se2O6 | 18.366 | 23 | −115.31324 | 0.005 | 0.0033 |
| VASP | r2scan+rvv10 (spin) | 500 | Pb2Se2O6 | 15.970 | 14 | −185.67066 |  | 0.1150 |
| VASP | r2scan+rvv10 | 600 | Pb2Se2O6 | 15.567 | 11 | −185.69575 | 0.042 | 0.0100 |
| VASP | r2scan+rvv10 | 600 | Pb2Se2O6 | 15.567 | 48 | −185.69539 | 0.017 | 0.0103 |
| VASP | r2scan+rvv10 | 600 | C1O2 | 650.000 | 1 | −25.19197 | −0.000 | 0.0070 |
| VASP | r2scan+rvv10 | 600 | C1O2 | 650.000 | 1 | −25.19197 | −0.000 | 0.0072 |
| VASP | r2scan+rvv10 (spin) | 500 | C4O8 | 17.268 | 4 | −101.83379 |  | 0.3835 |
| VASP | r2scan+rvv10 | 600 | C4O8 | 13.412 | 4 | −102.13508 | −0.073 | 0.0234 |
| VASP | r2scan+rvv10 | 600 | C4O8 | 13.446 | 4 | −102.13466 | −0.009 | 0.0006 |
| VASP | r2scan+rvv10 | 600 | C4O8 | 13.446 | 15 | −102.13500 | −0.185 | 0.0004 |
| VASP | r2scan+rvv10 (spin) | 500 | C4O8 | 14.733 | 6 | −102.00402 |  | 0.3249 |
| VASP | r2scan+rvv10 | 600 | C4O8 | 13.441 | 4 | −102.13432 | −0.039 | 0.0099 |
| VASP | r2scan+rvv10 | 600 | C4O8 | 13.441 | 15 | −102.13514 | −0.208 | 0.0097 |
| VASP | r2scan+rvv10 (spin) | 500 | C2O4 | 14.759 | 18 | −50.96311 |  | 0.3321 |
| VASP | r2scan+rvv10 | 600 | C2O4 | 13.429 | 15 | −51.01568 | −0.078 | 0.0307 |
| VASP | r2scan+rvv10 | 600 | C2O4 | 13.429 | 60 | −51.01582 | −0.232 | 0.0301 |
| VASP | r2scan+rvv10 (spin) | 500 | K4O10C4 | 13.971 | 10 | −162.16899 |  | 0.1249 |
| VASP | r2scan+rvv10 | 600 | K4O10C4 | 13.532 | 8 | −162.25308 | 0.024 | 0.0182 |
| VASP | r2scan+rvv10 | 600 | K4O10C4 | 13.532 | 30 | −162.25296 | −0.071 | 0.0178 |
| VASP | r2scan+rvv10 (spin) | 500 | K8Se4O16 | 17.061 | 6 | −258.66438 |  | 0.2420 |
| VASP | r2scan+rvv10 | 600 | K8Se4O16 | 16.405 | 5 | −258.74893 | −0.015 | 0.0121 |
| VASP | r2scan+rvv10 | 600 | K8Se4O16 | 16.405 | 16 | −258.75004 | −0.025 | 0.0114 |
| VASP | r2scan+rvv10 (spin) | 500 | K2Ca1C2O6 | 13.718 | 7 | −106.67301 |  | 0.1960 |
| VASP | r2scan+rvv10 | 600 | K2Ca1C2O6 | 13.356 | 5 | −106.71982 | 0.006 | 0.0052 |
| VASP | r2scan+rvv10 | 600 | K2Ca1C2O6 | 13.356 | 28 | −106.71996 | −0.033 | 0.0048 |
| VASP | r2scan+rvv10 (spin) | 500 | K2Pb4C4O12F2 | 14.189 | 8 | −395.98664 |  | 0.1862 |
| VASP | r2scan+rvv10 | 600 | K2Pb4C4O12F2 | 13.802 | 6 | −396.09252 | 0.010 | 0.0037 |
| VASP | r2scan+rvv10 | 600 | K2Pb4C4O12F2 | 13.802 | 14 | −396.07775 | −0.030 | 0.0063 |
| VASP | r2scan+rvv10 (spin) | 500 | K8Se16O36 | 17.199 | 4 | −567.72458 |  | 0.2793 |
| VASP | r2scan+rvv10 | 600 | K8Se16O36 | 16.174 | 4 | −567.97269 | 0.016 | 0.0139 |
| VASP | r2scan+rvv10 | 600 | K8Se16O36 | 16.174 | 11 | −567.97402 | 0.031 | 0.0144 |
| VASP | r2scan+rvv10 (spin) | 500 | K2Ca1Se2O6 | 16.589 | 5 | −111.32068 |  | 0.1842 |
| VASP | r2scan+rvv10 | 600 | K2Ca1Se2O6 | 16.227 | 5 | −111.33976 | 0.027 | 0.0061 |
| VASP | r2scan+rvv10 | 600 | K2Ca1Se2O6 | 16.227 | 20 | −111.33979 | 0.014 | 0.0060 |
| VASP | r2scan+rvv10 (spin) | 500 | K1Ca1C1O3F1 | 14.220 | 12 | −68.40891 |  | 0.1291 |
| VASP | r2scan+rvv10 | 600 | K1Ca1C1O3F1 | 13.990 | 9 | −68.42083 | 0.098 | 0.0027 |
| VASP | r2scan+rvv10 | 600 | K1Ca1C1O3F1 | 13.990 | 28 | −68.42225 | −0.076 | 0.0065 |
| VASP | r2scan+rvv10 (spin) | 500 | K4Pb6C6O18F4 | 15.026 | 4 | −610.76041 |  | 0.2027 |
| VASP | r2scan+rvv10 | 600 | K4Pb6C6O18F4 | 14.574 | 3 | −610.96735 | 0.072 | 0.0090 |
| VASP | r2scan+rvv10 | 600 | K4Pb6C6O18F4 | 14.574 | 14 | −610.94420 | −0.014 | 0.0100 |
